# Phonons of F1-1 in DFT: K5Mn5Se3Br9

Calculated with VASP (r²SCAN+rVV10) and phonopy.

## The displacements

| Run | Atom | Displacement (Å) | Energy above the undisplaced cell (meV) | Restoring force over displacement (eV/Å²) | Electronic steps |
| --- | --- | --- | --- | --- | --- |
| 1 | K 1 | 0.0173 0.0100 0.0000 | 0.32 | 1.321 | 26 |
| 2 | K 1 | −0.0058 0.0000 0.0191 | 0.23 | 1.575 | 26 |
| 3 | K 4 | 0.0173 0.0100 0.0000 | 0.49 | 2.251 | 26 |
| 4 | K 4 | −0.0058 0.0000 0.0191 | 0.25 | 1.639 | 25 |
| 5 | K 7 | 0.0173 0.0100 0.0000 | 0.39 | 1.482 | 28 |
| 6 | K 7 | −0.0058 0.0000 0.0191 | 0.17 | 1.456 | 26 |
| 7 | K 10 | 0.0173 0.0100 0.0000 | 0.37 | 1.891 | 28 |
| 8 | K 10 | −0.0058 0.0000 0.0191 | 0.28 | 1.249 | 28 |
| 9 | K 13 | 0.0173 0.0100 0.0000 | 0.30 | 1.932 | 28 |
| 10 | K 13 | −0.0058 0.0000 0.0191 | 0.42 | 2.358 | 25 |
| 11 | Mn 16 | 0.0173 0.0100 0.0000 | 0.96 | 4.168 | 28 |
| 12 | Mn 16 | −0.0058 0.0000 0.0191 | 0.66 | 2.885 | 28 |
| 13 | Mn 19 | 0.0173 0.0100 0.0000 | 1.37 | 6.424 | 28 |
| 14 | Mn 19 | −0.0058 0.0000 0.0191 | 1.18 | 6.233 | 26 |
| 15 | Mn 22 | 0.0173 0.0100 0.0000 | 0.85 | 5.076 | 28 |
| 16 | Mn 22 | −0.0058 0.0000 0.0191 | 1.54 | 7.316 | 28 |
| 17 | Mn 25 | 0.0173 0.0100 0.0000 | 0.71 | 4.574 | 26 |
| 18 | Mn 25 | −0.0058 0.0000 0.0191 | 0.41 | 2.468 | 28 |
| 19 | Mn 28 | 0.0173 0.0100 0.0000 | 1.22 | 5.488 | 26 |
| 20 | Mn 28 | −0.0058 0.0000 0.0191 | 1.39 | 6.930 | 26 |
| 21 | Se 31 | 0.0173 0.0100 0.0000 | 1.28 | 6.531 | 25 |
| 22 | Se 31 | −0.0058 0.0000 0.0191 | 0.85 | 3.971 | 26 |
| 23 | Se 34 | 0.0173 0.0100 0.0000 | 1.05 | 5.147 | 28 |
| 24 | Se 34 | −0.0058 0.0000 0.0191 | 0.85 | 5.130 | 26 |
| 25 | Se 37 | 0.0173 0.0100 0.0000 | 1.24 | 6.767 | 26 |
| 26 | Se 37 | −0.0058 0.0000 0.0191 | 1.46 | 5.166 | 28 |
| 27 | Br 40 | 0.0173 0.0100 0.0000 | 0.73 | 3.297 | 28 |
| 28 | Br 40 | −0.0058 0.0000 0.0191 | 0.61 | 2.554 | 28 |
| 29 | Br 43 | 0.0173 0.0100 0.0000 | 0.57 | 2.851 | 26 |
| 30 | Br 43 | −0.0058 0.0000 0.0191 | 1.26 | 6.119 | 26 |
| 31 | Br 46 | 0.0173 0.0100 0.0000 | 0.64 | 3.421 | 26 |
| 32 | Br 46 | −0.0058 0.0000 0.0191 | 1.08 | 5.529 | 28 |
| 33 | Br 49 | 0.0173 0.0100 0.0000 | 0.46 | 3.132 | 26 |
| 34 | Br 49 | −0.0058 0.0000 0.0191 | 0.92 | 3.212 | 26 |
| 35 | Br 52 | 0.0173 0.0100 0.0000 | 0.61 | 2.904 | 28 |
| 36 | Br 52 | −0.0058 0.0000 0.0191 | 0.40 | 2.722 | 28 |
| 37 | Br 55 | 0.0173 0.0100 0.0000 | 0.68 | 2.524 | 26 |
| 38 | Br 55 | −0.0058 0.0000 0.0191 | 0.06 | 2.650 | 26 |
| 39 | Br 58 | 0.0173 0.0100 0.0000 | 0.73 | 3.836 | 26 |
| 40 | Br 58 | −0.0058 0.0000 0.0191 | 0.73 | 3.726 | 25 |
| 41 | Br 61 | 0.0173 0.0100 0.0000 | 0.30 | 2.052 | 26 |
| 42 | Br 61 | −0.0058 0.0000 0.0191 | 0.76 | 2.885 | 28 |
| 43 | Br 64 | 0.0173 0.0100 0.0000 | 0.82 | 3.786 | 25 |
| 44 | Br 64 | −0.0058 0.0000 0.0191 | 0.66 | 3.445 | 28 |
| 45 | K 1 | −0.0173 −0.0100 −0.0000 | 0.22 | 1.319 | 26 |
| 46 | K 1 | 0.0058 0.0000 −0.0191 | 0.38 | 1.533 | 28 |
| 47 | K 4 | −0.0173 −0.0100 −0.0000 | 0.41 | 2.247 | 26 |
| 48 | K 4 | 0.0058 0.0000 −0.0191 | 0.37 | 1.576 | 26 |
| 49 | K 7 | −0.0173 −0.0100 −0.0000 | 0.21 | 1.448 | 26 |
| 50 | K 7 | 0.0058 0.0000 −0.0191 | 0.38 | 1.461 | 28 |
| 51 | K 10 | −0.0173 −0.0100 −0.0000 | 0.40 | 1.909 | 26 |
| 52 | K 10 | 0.0058 0.0000 −0.0191 | 0.23 | 1.247 | 26 |
| 53 | K 13 | −0.0173 −0.0100 −0.0000 | 0.49 | 1.951 | 26 |
| 54 | K 13 | 0.0058 0.0000 −0.0191 | 0.51 | 2.433 | 28 |
| 55 | Mn 16 | −0.0173 −0.0100 −0.0000 | 0.66 | 3.784 | 26 |
| 56 | Mn 16 | 0.0058 0.0000 −0.0191 | 0.65 | 3.876 | 28 |
| 57 | Mn 19 | −0.0173 −0.0100 −0.0000 | 1.17 | 6.233 | 28 |
| 58 | Mn 19 | 0.0058 0.0000 −0.0191 | 1.31 | 6.818 | 28 |
| 59 | Mn 22 | −0.0173 −0.0100 −0.0000 | 1.13 | 5.006 | 25 |
| 60 | Mn 22 | 0.0058 0.0000 −0.0191 | 1.15 | 6.417 | 28 |
| 61 | Mn 25 | −0.0173 −0.0100 −0.0000 | 1.13 | 4.366 | 25 |
| 62 | Mn 25 | 0.0058 0.0000 −0.0191 | 0.59 | 2.535 | 27 |
| 63 | Mn 28 | −0.0173 −0.0100 −0.0000 | 0.93 | 5.322 | 28 |
| 64 | Mn 28 | 0.0058 0.0000 −0.0191 | 1.55 | 7.316 | 28 |
| 65 | Se 31 | −0.0173 −0.0100 −0.0000 | 1.32 | 6.401 | 28 |
| 66 | Se 31 | 0.0058 0.0000 −0.0191 | 0.74 | 3.947 | 26 |
| 67 | Se 34 | −0.0173 −0.0100 −0.0000 | 1.04 | 5.228 | 26 |
| 68 | Se 34 | 0.0058 0.0000 −0.0191 | 1.16 | 5.048 | 28 |
| 69 | Se 37 | −0.0173 −0.0100 −0.0000 | 1.47 | 6.711 | 28 |
| 70 | Se 37 | 0.0058 0.0000 −0.0191 | 0.57 | 5.093 | 28 |
| 71 | Br 40 | −0.0173 −0.0100 −0.0000 | 0.59 | 3.240 | 28 |
| 72 | Br 40 | 0.0058 0.0000 −0.0191 | 0.43 | 2.563 | 26 |
| 73 | Br 43 | −0.0173 −0.0100 −0.0000 | 0.58 | 2.875 | 25 |
| 74 | Br 43 | 0.0058 0.0000 −0.0191 | 1.08 | 5.697 | 26 |
| 75 | Br 46 | −0.0173 −0.0100 −0.0000 | 0.74 | 3.460 | 26 |
| 76 | Br 46 | 0.0058 0.0000 −0.0191 | 1.08 | 5.213 | 26 |
| 77 | Br 49 | −0.0173 −0.0100 −0.0000 | 0.77 | 3.030 | 26 |
| 78 | Br 49 | 0.0058 0.0000 −0.0191 | 0.38 | 3.247 | 26 |
| 79 | Br 52 | −0.0173 −0.0100 −0.0000 | 0.56 | 2.897 | 26 |
| 80 | Br 52 | 0.0058 0.0000 −0.0191 | 0.65 | 2.629 | 28 |
| 81 | Br 55 | −0.0173 −0.0100 −0.0000 | 0.35 | 2.621 | 29 |
| 82 | Br 55 | 0.0058 0.0000 −0.0191 | 1.00 | 2.593 | 28 |
| 83 | Br 58 | −0.0173 −0.0100 −0.0000 | 0.79 | 3.782 | 28 |
| 84 | Br 58 | 0.0058 0.0000 −0.0191 | 0.80 | 3.912 | 26 |
| 85 | Br 61 | −0.0173 −0.0100 −0.0000 | 0.51 | 1.968 | 28 |
| 86 | Br 61 | 0.0058 0.0000 −0.0191 | 0.38 | 2.966 | 26 |
| 87 | Br 64 | −0.0173 −0.0100 −0.0000 | 0.73 | 3.886 | 28 |
| 88 | Br 64 | 0.0058 0.0000 −0.0191 | 0.73 | 3.435 | 25 |

## The run that the report quotes

```
DAV:  22    -0.937444656572E+03    0.40251E-04   -0.40013E-04  2920   0.107E-01    0.249E-02
DAV:  23    -0.937444689787E+03   -0.33215E-04   -0.12358E-04  2776   0.707E-02    0.151E-02
DAV:  24    -0.937444676777E+03    0.13010E-04   -0.43897E-05  2552   0.518E-02    0.108E-02
DAV:  25    -0.937444675683E+03    0.10936E-05   -0.20388E-05  2264   0.283E-02    0.612E-03
DAV:  26    -0.937444679603E+03   -0.39201E-05   -0.31570E-06  1432   0.234E-02    0.494E-03
DAV:  27    -0.937444674579E+03    0.50241E-05   -0.53870E-06  1528   0.233E-02    0.256E-03
DAV:  28    -0.937444675462E+03   -0.88281E-06   -0.82211E-06  1656   0.194E-02
   1 F= -.93744468E+03 E0= -.93744468E+03  d E =-.660452E-27  mag=    74.9998
```

```
  FREE ENERGIE OF THE ION-ELECTRON SYSTEM (eV)
  ---------------------------------------------------
  free  energy   TOTEN  =      -937.44467546 eV

  energy  without entropy=     -937.44467546  energy(sigma->0) =     -937.44467546
 POSITION                                       TOTAL-FORCE (eV/Angst)
 -----------------------------------------------------------------------------------
      4.43370      6.28576      9.35359        -0.002109      0.004256      0.004208
     -6.40137      8.38102      9.34625        -0.002109     -0.004256      0.004208
     -6.40137      4.19051      9.34625        -0.003618      0.000000      0.000020
      1.72191      6.28576     13.31449        -0.003067      0.000101      0.004890
     -9.11315      8.38102     13.30715        -0.003067     -0.000101      0.004890
     -9.11315      4.19051     13.30715        -0.002935      0.000000      0.004419
      0.51572      6.28576      6.03114        -0.006498      0.002301      0.000245
      0.51572      2.09526      6.03114        -0.006498     -0.002301      0.000245
      0.51572     10.47627      6.03114        -0.004124      0.000000      0.002219
     -3.55071     10.47627      2.99962        -0.004282     -0.000000      0.004414
     -3.55071      6.28576      2.99962        -0.000346      0.000584      0.001095
     -3.55071      2.09526      2.99962        -0.000346     -0.000584      0.001095
     -2.16804      6.28576     10.21560         0.004993      0.000099      0.001117
     -2.16804      2.09526     10.21560         0.004993     -0.000099      0.001117
     -2.16804     10.47627     10.21560         0.005871     -0.000000      0.001959
      3.06384      6.28576      2.67417         0.000707     -0.003304     -0.001444
     -7.77122      8.38101      2.66683         0.000707      0.003304     -0.001444
     -7.77122      4.19051      2.66683        -0.006118      0.000000     -0.005102
      7.71779      6.28576      6.83618        -0.007729      0.006509     -0.004858
     -3.11728      8.38102      6.82884        -0.007729     -0.006509     -0.004858
     -3.11728      4.19051      6.82884        -0.011186      0.000000     -0.002565
      4.61293      4.19051      5.82582         0.058428     -0.000000     -0.142179
     -6.21637      6.28576      5.79933         0.007128      0.003265     -0.013556
      4.61870      8.38102      5.80667         0.007128     -0.003265     -0.013556
     -5.15022     10.47627     13.62124         0.015272     -0.000000      0.009759
     -5.15022      6.28576     13.62124         0.017900      0.000671      0.009166
     -5.15022      2.09525     13.62124         0.017900     -0.000671      0.009166
     -1.87410      4.19051     13.79952        -0.009439      0.000000      0.002153
    -12.70916      6.28576     13.79218        -0.011118      0.000418      0.002184
     -1.87410      8.38101     13.79952        -0.011118     -0.000418      0.002184
     -4.32916     10.47627      7.59447         0.016585     -0.000000      0.025836
     -4.32916      6.28576      7.59447         0.003577      0.000967      0.002314
     -4.32916      2.09525      7.59447         0.003577     -0.000967      0.002314
      4.96391      6.28576      4.40287        -0.007569     -0.031574      0.037565
     -5.87116      8.38102      4.39553        -0.007569      0.031574      0.037565
     -5.87116      4.19051      4.39553         0.000903     -0.000000      0.008262
      1.50387      6.28576      0.47146         0.005772      0.000198     -0.022303
      1.50387      2.09525      0.47146         0.005772     -0.000198     -0.022303
      1.50387     10.47627      0.47146         0.006000     -0.000000     -0.021988
     -7.09764     10.47627     11.86988        -0.007406      0.000000     -0.011184
     -7.09764      6.28576     11.86988        -0.006912      0.000235     -0.009753
     -7.09764      2.09525     11.86988        -0.006912     -0.000235     -0.009753
      9.00011      6.28576      4.66500         0.001575     -0.000066     -0.002576
     -1.83495      8.38101      4.65766         0.001575      0.000066     -0.002576
     -1.83495      4.19051      4.65766         0.001425     -0.000000     -0.003221
     -0.26373      4.19051     11.84582         0.004007     -0.000000     -0.000927
    -11.09879      6.28576     11.83848         0.003586      0.000084     -0.000432
     -0.26373      8.38101     11.84582         0.003586     -0.000084     -0.000432
      1.74039      4.19051      3.67068         0.002479     -0.000000     -0.006277
     -9.09468      6.28576      3.66334         0.003861     -0.001285     -0.007349
      1.74039      8.38102      3.67068         0.003861      0.001285     -0.007349
      6.77742      6.28576     11.94625        -0.002015     -0.000453      0.005629
     -4.05765      8.38101     11.93891        -0.002015      0.000453      0.005629
     -4.05765      4.19051     11.93891        -0.001775     -0.000000      0.006097
      4.62155      4.19051      1.15983        -0.009795      0.000000      0.023309
     -6.21352      6.28576      1.15249        -0.009645     -0.000509      0.023947
      4.62155      8.38102      1.15983        -0.009645      0.000509      0.023947
      2.69334      4.19051      7.48054        -0.048561      0.000000      0.046170
     -8.14172      6.28576      7.47320        -0.001823      0.001439      0.004660
      2.69334      8.38102      7.48054        -0.001823     -0.001439      0.004660
      8.89301      6.28576      0.67528         0.005011     -0.000234     -0.005662
     -1.94205      8.38102      0.66794         0.005011      0.000234     -0.005662
     -1.94205      4.19051      0.66794         0.004864     -0.000000     -0.005445
     -0.93960      4.19051      8.18293         0.003772     -0.000000      0.002170
    -11.77466      6.28576      8.17559        -0.000462     -0.000788      0.001964
     -0.93960      8.38102      8.18293        -0.000462      0.000788      0.001964
 -----------------------------------------------------------------------------------
    total drift:                                0.016874      0.005255      0.000062
```

## Frequencies at the wave vectors that the supercell holds, in THz

(0.333, 0.333, 0.000): 1.03 1.17 1.31 1.32 1.43 1.50 1.58 1.59 1.68 1.70 1.73 1.76 1.87 1.96 1.99 2.01 2.13 2.21 2.27 2.30 2.34 2.41 2.50 2.58 2.65 2.71 2.75 2.79 2.86 2.89 2.93 3.00 3.03 3.06 3.23 3.25 3.33 3.40 3.49 3.52 3.57 3.71 3.78 3.93 3.96 4.05 4.13 4.29 4.35 4.43 4.45 4.66 4.75 4.81 4.85 4.99 5.37 5.50 5.95 6.03 6.43 6.53 6.82 6.91 6.97 7.27

Further known sources of error: the phonons' missing dipole–dipole term.
